# Powder patterns and thermal motion: YbTi6CoSbAuF36, polymorph S60

DFT here is VASP in r²SCAN+rVV10.

The nominal charges in YbTi6CoSbAuF36 are Yb +3, Ti +4, Co +3, Sb +3, Au +3 and F -1.

Conventional cell of polymorph S60 at 300 K, from DFT's static cell and the learned potential's expansion by zero-point and thermal motion together
| Space group | a (Å) | b | c | α (°) | β | γ |
| --- | --- | --- | --- | --- | --- | --- |
| P1 | 7.992 | 8.880 | 9.657 | 91.4 | 99.5 | 96.7 |

Its highest X-ray peaks from 2θ = 3.1° to 70°, simulated for a wavelength of 1.5406 Å and lines 0.12° wide, each given by the reflection that adds the most at its top, and how far the learned potential's own cell would shift that
| h k l | d (Å) | 2θ (°) | Peak's height (highest = 100) | Shift in 2θ (°) |
| --- | --- | --- | --- | --- |
| 0 1 0 | 8.811 | 10.03 | 100 | −0.04 |
| 1 0 −1 | 6.615 | 13.37 | 83 | 0.00 |
| 1 −1 0 | 6.242 | 14.18 | 89 | −0.14 |
| 0 2 0 | 4.406 | 20.14 | 88 | −0.08 |
| −1 1 2 | 3.987 | 22.28 | 78 | −0.21 |
| 1 −2 1 | 3.671 | 24.22 | 74 | −0.30 |

Mean square displacements in S60 at 300 K, in the learned potential (Å²)
| F | Ti | Co | Sb | Yb | Au |
| --- | --- | --- | --- | --- | --- |
| 0.0286 | 0.0147 | 0.0134 | 0.0190 | 0.0108 | 0.0157 |

Limits and warnings
Texture, absorption, anomalous scattering and diffuse scattering are left out.
The neutron pattern is the nuclei's alone, with no magnetic lines.
With the force constants interpolated between the supercell's own wave vectors, S60 has imaginary modes down to 0.17i THz, which are left out of any sum that meets them. At q = (0, 1/8, 1/8) in the conventional cell's reciprocal axes, interpolation gives 0.17i THz, and a supercell that holds that wave vector gives 0.30 THz. So that mode is an artefact of the interpolation.
In S60 52% of the rms force at 600 K isn't harmonic, so its values at that temperature and above are rough.
No separate long-range electric term is added to the phonons, so the splitting of longitudinal from transverse optical modes is missing at Γ and rough near it.
Fluorescence from Co would raise the background at this wavelength (copper Kα₁).


DFT did not finish relaxing S60, so its peaks' angles, and their shifts in the learned potential's cell, are for a cell that isn't
  at DFT's minimum.